# Self-consistent phonons for Gd2SnS5: GdTlSnS4

Its self-consistent runs, the preliminary ones and those for corrections included. Energies and band edges depend on the cutoff and k-points, and different programs and functionals share no zero. A gap that is reported also takes in k-points off these meshes
| Program | Functional | Cutoff (eV) | Cell | Å³/atom | k-points | Energy (eV) | Band edges on its mesh (eV) | Pressure (GPa) | Largest force (eV/Å) |
| --- | --- | --- | --- | --- | --- | --- | --- | --- | --- |
| Our DFT code | r2scan+rvv10 (spin) | 500 | Gd4Sn2S10 | 20.987 | 12 | −58527.96345 | 9.9635 10.4018 | −0.188 | 0.0106 |
| Our DFT code | r2scan+rvv10 (spin) | 500 | Gd4Sn2S10 | 20.942 | 18 | −58527.96528 | 9.9965 10.4419 | 0.017 | 0.0070 |
| Our DFT code | r2scan+rvv10 (spin) | 500 | Gd4Sn2S10 | 20.942 | 38 | −58527.96594 | 10.0497 10.4420 | 0.020 | 0.0076 |
| Our DFT code | r2scan+rvv10 (spin) | 500 | Gd4Sn2S10 | 20.942 | 30 | −58527.96586 | 9.9964 10.4420 | 0.020 | 0.0075 |
| Our DFT code | r2scan+rvv10 (spin) | 500 | Gd4Sn2S10 | 20.942 | 32 | −58527.96638 | 9.9645 10.6352 | 0.020 | 0.0081 |
| Our DFT code | r2scan+rvv10 (spin) | 500 | Gd8Sn4S20 | 21.561 | 16 | −117051.28473 | 9.7103 10.1807 | 0.416 | 3.0178 |
| Our DFT code | r2scan+rvv10 (spin) | 500 | Gd8Sn4S20 | 21.561 | 16 | −117051.71070 | 9.8370 10.3731 | 0.159 | 3.0700 |
| Our DFT code | r2scan+rvv10 (spin) | 500 | Gd8Sn4S20 | 21.561 | 16 | −117052.45105 | 9.6808 10.1992 | −0.565 | 2.5373 |
| Our DFT code | r2scan+rvv10 (spin) | 500 | Gd8Sn4S20 | 21.561 | 16 | −117051.16853 |  | 0.160 | 3.7679 |
| Our DFT code | r2scan+rvv10 (spin) | 500 | Gd8Sn4S20 | 21.561 | 16 | −117052.24240 |  | −0.801 | 2.3183 |
| Our DFT code | r2scan+rvv10 (spin) | 500 | Gd8Sn4S20 | 21.561 | 16 | −117052.12330 | 9.6532 10.3065 | −0.271 | 5.0212 |
| Our DFT code | r2scan+rvv10 (spin) | 500 | Gd8Sn4S20 | 21.561 | 16 | −117051.78997 | 9.8610 10.3561 | −1.050 | 2.6157 |
| Our DFT code | r2scan+rvv10 (spin) | 500 | Gd8Sn4S20 | 21.561 | 16 | −117050.38544 | 9.8066 10.2301 | 0.517 | 5.7101 |
| Our DFT code | r2scan+rvv10 (spin) | 500 | Gd8Sn4S20 | 21.561 | 16 | −117051.58785 |  | −1.163 | 3.1643 |
| Our DFT code | r2scan+rvv10 (spin) | 500 | Gd8Sn4S20 | 21.561 | 16 | −117051.40761 | 9.8872 10.4457 | −0.759 | 3.0793 |
| Our DFT code | r2scan+rvv10 (spin) | 500 | Gd8Sn4S20 | 21.561 | 16 | −117051.52833 | 9.7341 10.1775 | −0.642 | 3.4116 |
| Our DFT code | r2scan+rvv10 (spin) | 500 | Gd8Sn4S20 | 21.561 | 16 | −117051.98225 | 9.5981 10.0432 | −0.498 | 2.5084 |
| Our DFT code | r2scan+rvv10 (spin) | 500 | Gd8Sn4S20 | 21.561 | 16 | −117052.24357 | 9.7376 10.2100 | −0.880 | 2.5360 |
| Our DFT code | r2scan+rvv10 (spin) | 500 | Gd8Sn4S20 | 21.561 | 16 | −117052.52268 |  | −1.668 | 1.8386 |
